# A set of vacancies for F2-1: Hf8GaMo4

Its self-consistent runs, the preliminary ones and those for corrections included. Energies and band edges depend on the cutoff and k-points, and different programs and functionals share no zero
| Program | Functional | Cutoff (eV) | Cell | Å³/atom | k-points | Energy (eV) | Pressure (GPa) | Largest force (eV/Å) |
| --- | --- | --- | --- | --- | --- | --- | --- | --- |
| Our DFT code | r2scan+rvv10 | 500 | Hf16Mo8Ga2 | 19.035 | 9 | −298994.93718 | −0.249 | 0.1367 |
| Our DFT code | r2scan+rvv10 | 500 | Hf16Mo8Ga2 | 19.043 | 34 | −298994.98847 | −0.007 | 0.0081 |
| Our DFT code | r2scan+rvv10 | 500 | Hf16Mo8Ga2 | 19.043 | 56 | −298994.99569 | −0.010 | 0.0331 |
| Our DFT code | r2scan+rvv10 | 500 | Hf47Mo24Ga6 | 19.291 | 10 | −881252.85280 | −1.411 | 0.0091 |
| Our DFT code | r2scan+rvv10 (spin) | 500 | Hf47Mo24Ga6 | 19.291 | 10 | −881252.85280 | −1.411 | 0.0091 |
| Our DFT code | r2scan+rvv10 | 500 | Hf47Mo24Ga6 | 19.291 | 7 | −881251.98616 | −0.571 | 0.0160 |
| Our DFT code | r2scan+rvv10 (spin) | 500 | Hf47Mo24Ga6 | 19.291 | 7 | −881251.98616 | −0.571 | 0.0160 |
| Our DFT code | r2scan+rvv10 | 500 | Hf47Mo24Ga6 | 19.291 | 10 | −881251.98641 | −0.568 | 0.0136 |
| Our DFT code | r2scan+rvv10 (spin) | 500 | Hf47Mo24Ga6 | 19.291 | 10 | −881251.98641 | −0.568 | 0.0136 |
| Our DFT code | r2scan+rvv10 | 500 | Hf16Mo8Ga2 | 19.043 | 146 | −298994.99301 | 0.019 | 0.0300 |
| Our DFT code | r2scan+rvv10 | 500 | Hf16Mo8Ga2 | 19.043 | 34 | −298994.98847 |  |  |
| Our DFT code | r2scan+rvv10 | 500 | Hf16Mo8Ga2 | 19.043 | 17 | −298994.98655 | 0.049 | 0.0281 |
| Our DFT code | r2scan+rvv10 | 500 | Hf47Mo24Ga6 | 19.291 | 50 | −881252.86445 | −1.433 | 0.0501 |
| Our DFT code | r2scan+rvv10 | 500 | Hf48Mo24Ga6 | 19.043 | 10 | −896984.95998 | 0.048 | 0.0087 |
| Our DFT code | r2scan+rvv10 | 500 | Hf48Mo23Ga6 | 19.291 | 7 | −892017.11596 | −0.679 | 0.0053 |
| Our DFT code | r2scan+rvv10 (spin) | 500 | Hf48Mo23Ga6 | 19.291 | 7 | −892017.11596 | −0.679 | 0.0052 |
| Our DFT code | r2scan+rvv10 | 500 | Hf48Mo23Ga6 | 19.291 | 7 | −892016.37591 | −0.421 | 0.0071 |
| Our DFT code | r2scan+rvv10 (spin) | 500 | Hf48Mo23Ga6 | 19.291 | 7 | −892016.37591 | −0.421 | 0.0071 |
| Our DFT code | r2scan+rvv10 | 500 | Hf48Mo23Ga6 | 19.291 | 7 | −892016.26849 | −0.361 | 0.0065 |
| Our DFT code | r2scan+rvv10 (spin) | 500 | Hf48Mo23Ga6 | 19.291 | 7 | −892016.26849 | −0.361 | 0.0065 |
| Our DFT code | r2scan+rvv10 | 500 | Hf48Mo23Ga6 | 19.291 | 32 | −892017.12470 | −0.696 | 0.0470 |
| Our DFT code | r2scan+rvv10 | 500 | Hf48Mo24Ga6 | 19.043 | 7 | −896984.96000 | 0.050 | 0.0090 |
| Our DFT code | r2scan+rvv10 | 500 | Hf48Mo24Ga5 | 19.291 | 7 | −893193.23943 | −0.545 | 0.0099 |
| Our DFT code | r2scan+rvv10 (spin) | 500 | Hf48Mo24Ga5 | 19.291 | 7 | −893193.23943 | −0.545 | 0.0098 |
| Our DFT code | r2scan+rvv10 | 500 | Hf48Mo24Ga5 | 19.291 | 32 | −893193.23949 | −0.561 | 0.0326 |
| Our DFT code | r2scan+rvv10 | 500 | Hf48Mo24Ga6 | 19.043 | 7 | −896984.96009 | 0.051 | 0.0085 |
